# A comparison of methods: KV12Ag2Au9O36 (part 1 of 2)

The nominal charges in KV12Ag2Au9O36 are K +1, V +5, Ag +1, Au +1 and O -2.

VASP's OUTCAR for polymorph F1, relaxed in r2SCAN+D3(BJ)
  FREE ENERGIE OF THE ION-ELECTRON SYSTEM (eV)
  ---------------------------------------------------
  free  energy   TOTEN  =     -1019.22467048 eV
  energy  without entropy=    -1019.22467048  energy(sigma->0) =    -1019.22467048
 Edisp (eV)   -5.98512
  in kB      -6.76075    -6.81305    -6.96088    -0.08680     0.03477    -0.03145
  external pressure =       -6.84 kB  Pullay stress =        0.00 kB
 VOLUME and BASIS-vectors are now :
 -----------------------------------------------------------------------------
  energy-cutoff  :      600.00
  volume of cell :      867.00
      direct lattice vectors                 reciprocal lattice vectors
     8.287388624 -0.003397111  0.011889774     0.120627702  0.017677330  0.031237375
    -1.199248796  8.205335427 -0.012350426     0.000019785  0.121906483  0.021040449
    -2.979086699 -2.199954462 12.749141013    -0.000112478  0.000101608  0.078427908
  length of vectors
     8.287397849  8.292519501 13.276119680     0.125854297  0.123708898  0.078428054

VASP's OUTCAR for polymorph F1, relaxed in r2SCAN+D4
  FREE ENERGIE OF THE ION-ELECTRON SYSTEM (eV)
  ---------------------------------------------------
  free  energy   TOTEN  =     -1018.13882284 eV
  energy  without entropy=    -1018.13882284  energy(sigma->0) =    -1018.13882284
  Edisp (eV):   -4.86619
  in kB      -7.93332    -8.00539    -8.37906     0.06542     0.04944    -0.01893
  external pressure =       -8.11 kB  Pullay stress =        0.00 kB
 VOLUME and BASIS-vectors are now :
 -----------------------------------------------------------------------------
  energy-cutoff  :      600.00
  volume of cell :      872.26
      direct lattice vectors                 reciprocal lattice vectors
     8.293787526 -0.003264251  0.006905378     0.120553190  0.017650799  0.031146105
    -1.200040631  8.208339079 -0.006903567     0.000030583  0.121849348  0.020867588
    -2.989079376 -2.193485643 12.812511431    -0.000064956  0.000056141  0.078043168
  length of vectors
     8.293791043  8.295599774 13.338156693     0.125756519  0.123623301  0.078043215

VASP's OUTCAR for polymorph F1, relaxed in r2SCAN+rVV10
  FREE ENERGIE OF THE ION-ELECTRON SYSTEM (eV)
  ---------------------------------------------------
  free  energy   TOTEN  =      -995.60701427 eV
  energy  without entropy=     -995.60701427  energy(sigma->0) =     -995.60701427
  in kB      -6.66412    -6.77434    -6.63693    -0.09597     0.01326     0.05474
  external pressure =       -6.69 kB  Pullay stress =        0.00 kB
 VOLUME and BASIS-vectors are now :
 -----------------------------------------------------------------------------
  energy-cutoff  :      600.00
  volume of cell :      860.99
      direct lattice vectors                 reciprocal lattice vectors
     8.277464225 -0.000267895 -0.045563653     0.120980865  0.017456466  0.030948108
    -1.193976829  8.195156683  0.044909807     0.000122566  0.121923058  0.021549419
    -2.924888449 -2.241400364 12.698109362     0.000433673 -0.000368571  0.078786715
  length of vectors
     8.277589632  8.281798755 13.221982809     0.126090775  0.123812861  0.078788771

VASP's OUTCAR for polymorph F2, relaxed in r2SCAN+D3(BJ)
  FREE ENERGIE OF THE ION-ELECTRON SYSTEM (eV)
  ---------------------------------------------------
  free  energy   TOTEN  =     -1019.90183821 eV
  energy  without entropy=    -1019.90183821  energy(sigma->0) =    -1019.90183821
 Edisp (eV)   -5.89811
  in kB      -5.74352    -5.77586    -6.24863     0.15417     0.09151    -0.08436
  external pressure =       -5.92 kB  Pullay stress =        0.00 kB
 VOLUME and BASIS-vectors are now :
 -----------------------------------------------------------------------------
  energy-cutoff  :      600.00
  volume of cell :      872.36
      direct lattice vectors                 reciprocal lattice vectors
     8.335980921 -0.008423815 -0.003018265     0.119993165  0.017274807  0.038173371
    -1.189040777  8.250684511  0.003871407     0.000127714  0.121213702  0.014425184
    -3.819133590 -1.505731850 12.686360809     0.000028509 -0.000032880  0.078829492
  length of vectors
     8.335985724  8.335923935 13.334045161     0.127098328  0.122069094  0.078829504

VASP's OUTCAR for polymorph F2, relaxed in r2SCAN+D4
  FREE ENERGIE OF THE ION-ELECTRON SYSTEM (eV)
  ---------------------------------------------------
  free  energy   TOTEN  =     -1018.86225326 eV
  energy  without entropy=    -1018.86225326  energy(sigma->0) =    -1018.86225326
  Edisp (eV):   -4.81794
  in kB      -5.90991    -5.99687    -5.63917    -0.18589    -0.03145     0.00546
  external pressure =       -5.85 kB  Pullay stress =        0.00 kB
 VOLUME and BASIS-vectors are now :
 -----------------------------------------------------------------------------
  energy-cutoff  :      600.00
  volume of cell :      878.51
      direct lattice vectors                 reciprocal lattice vectors
     8.345281245 -0.014558405 -0.017410340     0.119937968  0.017289192  0.038159722
    -1.196431612  8.258617035  0.018678342     0.000240795  0.121088493  0.014166533
    -3.844161919 -1.484608445 12.755036687     0.000163360 -0.000153721  0.078431744
  length of vectors
     8.345312105  8.344851875 13.404200982     0.127044074  0.121914608  0.078432064

VASP's OUTCAR for polymorph F2, relaxed in r2SCAN+rVV10
  FREE ENERGIE OF THE ION-ELECTRON SYSTEM (eV)
  ---------------------------------------------------
  free  energy   TOTEN  =      -996.31406965 eV
  energy  without entropy=     -996.31406965  energy(sigma->0) =     -996.31406965
  in kB      -6.44060    -6.54121    -6.72950     0.00650    -0.20817     0.24925
  external pressure =       -6.57 kB  Pullay stress =        0.00 kB
 VOLUME and BASIS-vectors are now :
 -----------------------------------------------------------------------------
  energy-cutoff  :      600.00
  volume of cell :      867.99
      direct lattice vectors                 reciprocal lattice vectors
     8.322781097 -0.022222288 -0.020934451     0.120292450  0.016790063  0.037957286
    -1.156787604  8.243119209  0.019767594     0.000361071  0.121328585  0.014756290
    -3.782314640 -1.528851037 12.663007637     0.000198304 -0.000161643  0.079009896
  length of vectors
     8.322837093  8.323915101 13.303948735     0.127251465  0.122223173  0.079010310

VASP's OUTCAR for polymorph F3, relaxed in r2SCAN+D3(BJ)
  FREE ENERGIE OF THE ION-ELECTRON SYSTEM (eV)
  ---------------------------------------------------
  free  energy   TOTEN  =     -1018.92844005 eV
  energy  without entropy=    -1018.92844005  energy(sigma->0) =    -1018.92844005
 Edisp (eV)   -5.96029
  in kB      -7.13217    -7.14017    -7.25833    -0.03228    -0.01971    -0.09295
  external pressure =       -7.18 kB  Pullay stress =        0.00 kB
 VOLUME and BASIS-vectors are now :
 -----------------------------------------------------------------------------
  energy-cutoff  :      600.00
  volume of cell :      873.00
      direct lattice vectors                 reciprocal lattice vectors
     7.432861625 -0.013438066  0.000072951     0.134594240  0.031416648  0.024946426
    -2.202186863  9.436896098 -0.002965416     0.000191401  0.106020559  0.028157906
    -1.536651958 -3.304388512 12.452177112    -0.000000743  0.000025064  0.080313801
  length of vectors
     7.432873772  9.690440843 12.974474845     0.140445503  0.109696232  0.080313805

VASP's OUTCAR for polymorph F3, relaxed in r2SCAN+D4
  FREE ENERGIE OF THE ION-ELECTRON SYSTEM (eV)
  ---------------------------------------------------
  free  energy   TOTEN  =     -1017.83628852 eV
  energy  without entropy=    -1017.83628852  energy(sigma->0) =    -1017.83628852
  Edisp (eV):   -4.84622
  in kB      -6.52837    -6.54743    -6.46933     0.04840     0.00957     0.01653
  external pressure =       -6.52 kB  Pullay stress =        0.00 kB
 VOLUME and BASIS-vectors are now :
 -----------------------------------------------------------------------------
  energy-cutoff  :      600.00
  volume of cell :      876.47
      direct lattice vectors                 reciprocal lattice vectors
     7.451558747 -0.022319979 -0.003204529     0.134305287  0.031525451  0.024992141
    -2.218981815  9.452344086  0.001263650     0.000329201  0.105867386  0.028118217
    -1.542080640 -3.302728861 12.453098595     0.000034527 -0.000002630  0.080304877
  length of vectors
     7.451592864  9.709309482 12.975580728     0.140201181  0.109538331  0.080304885

VASP's OUTCAR for polymorph F3, relaxed in r2SCAN+rVV10
  FREE ENERGIE OF THE ION-ELECTRON SYSTEM (eV)
  ---------------------------------------------------
  free  energy   TOTEN  =      -995.26574899 eV
  energy  without entropy=     -995.26574899  energy(sigma->0) =     -995.26574899
  in kB      -6.46289    -6.34646    -6.37266     0.03621    -0.03557     0.01100
  external pressure =       -6.39 kB  Pullay stress =        0.00 kB
 VOLUME and BASIS-vectors are now :
 -----------------------------------------------------------------------------
  energy-cutoff  :      600.00
  volume of cell :      866.67
      direct lattice vectors                 reciprocal lattice vectors
     7.402652451  0.016323033 -0.005632129     0.135036119  0.031524275  0.024862516
    -2.196978486  9.411900870 -0.001283153    -0.000212775  0.106202631  0.028133500
    -1.519767875 -3.297088514 12.434859160     0.000061140  0.000025237  0.080433249
  length of vectors
     7.402672590  9.664915628 12.954003605     0.140878238  0.109866000  0.080433277

VASP's OUTCAR for polymorph S4, relaxed in r2SCAN+D3(BJ)
  FREE ENERGIE OF THE ION-ELECTRON SYSTEM (eV)
  ---------------------------------------------------
  free  energy   TOTEN  =     -1019.03044341 eV
  energy  without entropy=    -1019.03044341  energy(sigma->0) =    -1019.03044341
 Edisp (eV)   -5.86349
  in kB      -6.55370    -6.42571    -6.24321     0.04130     0.07263     0.01029
  external pressure =       -6.41 kB  Pullay stress =        0.00 kB
 VOLUME and BASIS-vectors are now :
 -----------------------------------------------------------------------------
  energy-cutoff  :      600.00
  volume of cell :      887.51
      direct lattice vectors                 reciprocal lattice vectors
     7.473050795 -0.017222923  0.003092036     0.133882564  0.034061818  0.024399650
    -2.417078702  9.505410838 -0.006839432     0.000233152  0.105279014  0.022915795
    -1.587069368 -2.717868878 12.502493715    -0.000032983  0.000049168  0.079990545
  length of vectors
     7.473071281  9.807912695 12.892554034     0.140285749  0.107744414  0.079990567

VASP's OUTCAR for polymorph S4, relaxed in r2SCAN+D4
  FREE ENERGIE OF THE ION-ELECTRON SYSTEM (eV)
  ---------------------------------------------------
  free  energy   TOTEN  =     -1017.96084354 eV
  energy  without entropy=    -1017.96084354  energy(sigma->0) =    -1017.96084354
  Edisp (eV):   -4.76182
  in kB      -7.69814    -7.81136    -7.98451    -0.10386     0.00889     0.01599
  external pressure =       -7.83 kB  Pullay stress =        0.00 kB
 VOLUME and BASIS-vectors are now :
 -----------------------------------------------------------------------------
  energy-cutoff  :      600.00
  volume of cell :      893.25
      direct lattice vectors                 reciprocal lattice vectors
     7.487980165 -0.020842931  0.008378646     0.133615138  0.034099620  0.024255804
    -2.426474604  9.519179960 -0.015941649     0.000267055  0.105157533  0.022925934
    -1.580077042 -2.730452815 12.542549121    -0.000088918  0.000110877  0.079741545
  length of vectors
     7.488013861  9.823584898 12.933195834     0.140014761  0.107627954  0.079741672

VASP's OUTCAR for polymorph S4, relaxed in r2SCAN+rVV10
  FREE ENERGIE OF THE ION-ELECTRON SYSTEM (eV)
  ---------------------------------------------------
  free  energy   TOTEN  =      -995.34459124 eV
  energy  without entropy=     -995.34459124  energy(sigma->0) =     -995.34459124
  in kB      -6.71429    -6.64697    -6.72949     0.04937    -0.02870     0.04060
  external pressure =       -6.70 kB  Pullay stress =        0.00 kB
 VOLUME and BASIS-vectors are now :
 -----------------------------------------------------------------------------
  energy-cutoff  :      600.00
  volume of cell :      881.42
      direct lattice vectors                 reciprocal lattice vectors
     7.444018704 -0.012032779  0.000427157     0.134388792  0.033506548  0.024576433
    -2.370510702  9.485623397  0.030092623     0.000169026  0.105391298  0.023212281
    -1.597472073 -2.745911055 12.478960586    -0.000005008 -0.000255295  0.080078062
  length of vectors
     7.444028442  9.777386041 12.876971765     0.140666404  0.107917395  0.080078469

VASP's OUTCAR for polymorph S5, relaxed in r2SCAN+D3(BJ)
  FREE ENERGIE OF THE ION-ELECTRON SYSTEM (eV)
  ---------------------------------------------------
  free  energy   TOTEN  =     -1019.19309332 eV
  energy  without entropy=    -1019.19309332  energy(sigma->0) =    -1019.19309332
 Edisp (eV)   -5.84707
  in kB      -6.17619    -5.96922    -6.50855     0.12783    -0.08698     0.06516
  external pressure =       -6.22 kB  Pullay stress =        0.00 kB
 VOLUME and BASIS-vectors are now :
 -----------------------------------------------------------------------------
  energy-cutoff  :      600.00
  volume of cell :      888.30
      direct lattice vectors                 reciprocal lattice vectors
     7.508607753 -0.005745505 -0.002743436     0.133217770  0.035572869  0.027554172
    -2.541467413  9.526662044 -0.011688901     0.000089449  0.105022938  0.024870226
    -1.784699098 -2.940891108 12.425325804     0.000029498  0.000106653  0.080510267
  length of vectors
     7.508610452  9.859841933 12.892738759     0.140611648  0.107927539  0.080510343

VASP's OUTCAR for polymorph S5, relaxed in r2SCAN+D4
  FREE ENERGIE OF THE ION-ELECTRON SYSTEM (eV)
  ---------------------------------------------------
  free  energy   TOTEN  =     -1018.14182543 eV
  energy  without entropy=    -1018.14182543  energy(sigma->0) =    -1018.14182543
  Edisp (eV):   -4.75133
  in kB      -6.73904    -6.71984    -7.04058     0.02176    -0.07127    -0.00547
  external pressure =       -6.83 kB  Pullay stress =        0.00 kB
 VOLUME and BASIS-vectors are now :
 -----------------------------------------------------------------------------
  energy-cutoff  :      600.00
  volume of cell :      895.22
      direct lattice vectors                 reciprocal lattice vectors
     7.537274730 -0.017799348 -0.002740864     0.132768442  0.035767184  0.027578192
    -2.566455224  9.551058565 -0.031554142     0.000256716  0.104852153  0.025042727
    -1.786796073 -2.970171454 12.454217444     0.000029869  0.000273526  0.080363603
  length of vectors
     7.537296245  9.889914448 12.927570956     0.140240177  0.107801568  0.080364074

VASP's OUTCAR for polymorph S5, relaxed in r2SCAN+rVV10
  FREE ENERGIE OF THE ION-ELECTRON SYSTEM (eV)
  ---------------------------------------------------
  free  energy   TOTEN  =      -995.50941492 eV
  energy  without entropy=     -995.50941492  energy(sigma->0) =     -995.50941492
  in kB      -6.19360    -6.11653    -6.31922     0.07205    -0.00183     0.00426
  external pressure =       -6.21 kB  Pullay stress =        0.00 kB
 VOLUME and BASIS-vectors are now :
 -----------------------------------------------------------------------------
  energy-cutoff  :      600.00
  volume of cell :      884.58
      direct lattice vectors                 reciprocal lattice vectors
     7.491494814 -0.009323074 -0.003047156     0.133539745  0.035229695  0.027521349
    -2.516539584  9.519973647  0.024427783     0.000140866  0.105015353  0.025016615
    -1.776967749 -2.951683470 12.400654238     0.000032537 -0.000198211  0.080598390
  length of vectors
     7.491501235  9.847002916 12.870364222     0.140824074  0.107954042  0.080598640

VASP's OUTCAR for polymorph S6, relaxed in r2SCAN+D3(BJ)
  FREE ENERGIE OF THE ION-ELECTRON SYSTEM (eV)
  ---------------------------------------------------
  free  energy   TOTEN  =     -1019.00537296 eV
  energy  without entropy=    -1019.00537296  energy(sigma->0) =    -1019.00537296
 Edisp (eV)   -5.85708
  in kB      -6.81687    -6.67221    -6.59870     0.01583    -0.02182    -0.05197
  external pressure =       -6.70 kB  Pullay stress =        0.00 kB
 VOLUME and BASIS-vectors are now :
 -----------------------------------------------------------------------------
  energy-cutoff  :      600.00
  volume of cell :      888.14
      direct lattice vectors                 reciprocal lattice vectors
     7.468416980 -0.013214751 -0.000939902     0.133960297  0.033618278  0.028828817
    -2.384828566  9.497212918  0.006673808     0.000190080  0.105320991  0.029582942
    -1.813362217 -3.514779542 12.524946043     0.000009951 -0.000053597  0.079827064
  length of vectors
     7.468428731  9.792063369 13.134543431     0.141090929  0.109396973  0.079827082

VASP's OUTCAR for polymorph S6, relaxed in r2SCAN+D4
  FREE ENERGIE OF THE ION-ELECTRON SYSTEM (eV)
  ---------------------------------------------------
  free  energy   TOTEN  =     -1017.93831028 eV
  energy  without entropy=    -1017.93831028  energy(sigma->0) =    -1017.93831028
  Edisp (eV):   -4.76412
  in kB      -7.22459    -7.18298    -7.26402    -0.02415     0.00002    -0.03635
  external pressure =       -7.22 kB  Pullay stress =        0.00 kB
 VOLUME and BASIS-vectors are now :
 -----------------------------------------------------------------------------
  energy-cutoff  :      600.00
  volume of cell :      892.72
      direct lattice vectors                 reciprocal lattice vectors
     7.484726957 -0.020333605 -0.005583673     0.133718409  0.033677252  0.028833778
    -2.399072031  9.511600722  0.016491799     0.000307653  0.105161326  0.029441109
    -1.821769082 -3.506543784 12.544135593     0.000059117 -0.000123265  0.079692654
  length of vectors
     7.484756660  9.809503906 13.151807087     0.140876389  0.109205211  0.079692772

VASP's OUTCAR for polymorph S6, relaxed in r2SCAN+rVV10
  FREE ENERGIE OF THE ION-ELECTRON SYSTEM (eV)
  ---------------------------------------------------
  free  energy   TOTEN  =      -995.32197246 eV
  energy  without entropy=     -995.32197246  energy(sigma->0) =     -995.32197246
  in kB      -6.33292    -6.18424    -6.44516     0.05530    -0.04928    -0.05575
  external pressure =       -6.32 kB  Pullay stress =        0.00 kB
 VOLUME and BASIS-vectors are now :
 -----------------------------------------------------------------------------
  energy-cutoff  :      600.00
  volume of cell :      880.85
      direct lattice vectors                 reciprocal lattice vectors
     7.435948507 -0.019914614 -0.005914572     0.134593576  0.033211982  0.028657213
    -2.332344264  9.482455204 -0.035334105     0.000306234  0.105642429  0.029302071
    -1.809476300 -3.466229997 12.515671179     0.000064470  0.000313944  0.079996098
  length of vectors
     7.435977526  9.765143878 13.112245419     0.141561655  0.109631328  0.079996740

VASP's OUTCAR for polymorph S297, relaxed in r2SCAN+D3(BJ)
  FREE ENERGIE OF THE ION-ELECTRON SYSTEM (eV)
  ---------------------------------------------------
  free  energy   TOTEN  =     -1019.84446792 eV
  energy  without entropy=    -1019.84446792  energy(sigma->0) =    -1019.84446792
 Edisp (eV)   -5.67580
  in kB      -7.78105    -8.21277    -7.93373     0.03260     0.61380     0.02916
  external pressure =       -7.98 kB  Pullay stress =        0.00 kB
 VOLUME and BASIS-vectors are now :
 -----------------------------------------------------------------------------
  energy-cutoff  :      600.00
  volume of cell :      904.06
      direct lattice vectors                 reciprocal lattice vectors
     8.581375180 -0.000669898  0.006404099     0.116519497  0.059020562  0.022176602
    -4.261050672  8.413593262 -0.003585984    -0.000023171  0.118862080  0.043482078
    -0.062941005 -4.580895145 12.522245795    -0.000059597  0.000003854  0.079858990
  length of vectors
     8.581377596  9.431071904 13.333986712     0.132484043  0.126565736  0.079859013

VASP's OUTCAR for polymorph S297, relaxed in r2SCAN+D4
  FREE ENERGIE OF THE ION-ELECTRON SYSTEM (eV)
  ---------------------------------------------------
  free  energy   TOTEN  =     -1018.91636513 eV
  energy  without entropy=    -1018.91636513  energy(sigma->0) =    -1018.91636513
  Edisp (eV):   -4.70777
  in kB      -7.50566    -7.92325    -7.64118     0.03023     0.22128     0.01554
  external pressure =       -7.69 kB  Pullay stress =        0.00 kB
 VOLUME and BASIS-vectors are now :
 -----------------------------------------------------------------------------
  energy-cutoff  :      600.00
  volume of cell :      911.79
      direct lattice vectors                 reciprocal lattice vectors
     8.637755166  0.003694782  0.007622521     0.115726050  0.058941332  0.022162759
    -4.284705565  8.416017437 -0.008989108    -0.000089203  0.118822082  0.043488284
    -0.063978001 -4.590573770 12.542592445    -0.000070394  0.000049338  0.079746033
  length of vectors
     8.637759319  9.443946849 13.356424894     0.131748955  0.126530336  0.079746079

VASP's OUTCAR for polymorph S297, relaxed in r2SCAN+rVV10
  FREE ENERGIE OF THE ION-ELECTRON SYSTEM (eV)
  ---------------------------------------------------
  free  energy   TOTEN  =      -996.19867194 eV
  energy  without entropy=     -996.19867194  energy(sigma->0) =     -996.19867194
  in kB      -7.29972    -7.65447    -7.68698    -0.02089     0.13378     0.12525
  external pressure =       -7.55 kB  Pullay stress =        0.00 kB
 VOLUME and BASIS-vectors are now :
 -----------------------------------------------------------------------------
  energy-cutoff  :      600.00
  volume of cell :      893.84
      direct lattice vectors                 reciprocal lattice vectors
     8.473776180 -0.008324758 -0.009918722     0.118094712  0.058922594  0.021942726
    -4.198722982  8.422222943 -0.018787105     0.000167286  0.118913066  0.043112644
    -0.061646054 -4.547573774 12.543332943     0.000093635  0.000224699  0.079805552
  length of vectors
     8.473786074  9.410816486 13.342392169     0.133789822  0.126487332  0.079805923

VASP's OUTCAR for polymorph S8, relaxed in r2SCAN+D3(BJ)
  FREE ENERGIE OF THE ION-ELECTRON SYSTEM (eV)
  ---------------------------------------------------
  free  energy   TOTEN  =     -1018.94504605 eV
  energy  without entropy=    -1018.94504605  energy(sigma->0) =    -1018.94504605
 Edisp (eV)   -5.85232
  in kB      -6.53187    -6.49576    -6.37647     0.04274    -0.05681    -0.03511
  external pressure =       -6.47 kB  Pullay stress =        0.00 kB
 VOLUME and BASIS-vectors are now :
 -----------------------------------------------------------------------------
  energy-cutoff  :      600.00
  volume of cell :      889.04
      direct lattice vectors                 reciprocal lattice vectors
     7.519858860 -0.015894162  0.002187331     0.133039341  0.031583065  0.029677923
    -2.233653392  9.412097722 -0.003339832     0.000216318  0.106307796  0.028799751
    -1.996252931 -3.400638074 12.567683795    -0.000023097  0.000022754  0.079571645
  length of vectors
     7.519875975  9.673510333 13.171789591     0.139920461  0.110140002  0.079571651

VASP's OUTCAR for polymorph S8, relaxed in r2SCAN+D4
  FREE ENERGIE OF THE ION-ELECTRON SYSTEM (eV)
  ---------------------------------------------------
  free  energy   TOTEN  =     -1017.87845581 eV
  energy  without entropy=    -1017.87845581  energy(sigma->0) =    -1017.87845581
  Edisp (eV):   -4.75216
  in kB      -7.33900    -7.44700    -7.56149    -0.00384    -0.01568     0.04847
  external pressure =       -7.45 kB  Pullay stress =        0.00 kB
 VOLUME and BASIS-vectors are now :
 -----------------------------------------------------------------------------
  energy-cutoff  :      600.00
  volume of cell :      894.87
      direct lattice vectors                 reciprocal lattice vectors
     7.543798121 -0.025053681  0.007221579     0.132636266  0.031712955  0.029537772
    -2.252192636  9.426916444 -0.007886662     0.000325092  0.106180967  0.028774221
    -1.990038030 -3.406676194 12.593603211    -0.000075854  0.000048310  0.079406474
  length of vectors
     7.543843180  9.692223043 13.197141202     0.139536987  0.110011178  0.079406525

VASP's OUTCAR for polymorph S8, relaxed in r2SCAN+rVV10
  FREE ENERGIE OF THE ION-ELECTRON SYSTEM (eV)
  ---------------------------------------------------
  free  energy   TOTEN  =      -995.25625376 eV
  energy  without entropy=     -995.25625376  energy(sigma->0) =     -995.25625376
  in kB      -5.53554    -5.42298    -5.67163    -0.13939    -0.13363     0.00995
  external pressure =       -5.54 kB  Pullay stress =        0.00 kB
 VOLUME and BASIS-vectors are now :
 -----------------------------------------------------------------------------
  energy-cutoff  :      600.00
  volume of cell :      882.34
      direct lattice vectors                 reciprocal lattice vectors
     7.482877282  0.012680869 -0.022834072     0.133673842  0.031691002  0.029203216
    -2.218839677  9.384609102 -0.027628333    -0.000094028  0.106618818  0.028397037
    -1.953226007 -3.351743589 12.577906918     0.000242466  0.000291729  0.079619876
  length of vectors
     7.482922866  9.643386378 13.162561276     0.140448722  0.110335728  0.079620780

VASP's OUTCAR for polymorph S7, relaxed in r2SCAN+D3(BJ)
  FREE ENERGIE OF THE ION-ELECTRON SYSTEM (eV)
  ---------------------------------------------------
  free  energy   TOTEN  =     -1018.95540006 eV
  energy  without entropy=    -1018.95540006  energy(sigma->0) =    -1018.95540006
 Edisp (eV)   -5.82902
  in kB      -6.63635    -6.81992    -6.31971    -0.20438    -0.17192     0.06325
  external pressure =       -6.59 kB  Pullay stress =        0.00 kB
 VOLUME and BASIS-vectors are now :
 -----------------------------------------------------------------------------
  energy-cutoff  :      600.00
  volume of cell :      892.65
      direct lattice vectors                 reciprocal lattice vectors
     7.471731784 -0.010902952  0.000599175     0.133885702  0.034484060  0.029912190
    -2.455364301  9.527357346  0.006559701     0.000150763  0.104978936  0.030236600
    -1.872309892 -3.609651151 12.541741216    -0.000006475 -0.000056555  0.079716502
  length of vectors
     7.471739763  9.838668349 13.184475662     0.141454129  0.109246747  0.079716522

VASP's OUTCAR for polymorph S7, relaxed in r2SCAN+D4
  FREE ENERGIE OF THE ION-ELECTRON SYSTEM (eV)
  ---------------------------------------------------
  free  energy   TOTEN  =     -1017.89528577 eV
  energy  without entropy=    -1017.89528577  energy(sigma->0) =    -1017.89528577
  Edisp (eV):   -4.75300
  in kB      -6.64671    -6.54567    -6.98552    -0.10565    -0.01418    -0.06516
  external pressure =       -6.73 kB  Pullay stress =        0.00 kB
 VOLUME and BASIS-vectors are now :
 -----------------------------------------------------------------------------
  energy-cutoff  :      600.00
  volume of cell :      895.15
      direct lattice vectors                 reciprocal lattice vectors
     7.482150157 -0.021429375 -0.009439648     0.133788730  0.034679365  0.030108191
    -2.472215001  9.537649569 -0.000170213     0.000338804  0.104935996  0.030326616
    -1.886729468 -3.622812467 12.556714921     0.000100582  0.000027493  0.079661709
  length of vectors
     7.482186800  9.852847626 13.204378360     0.141451708  0.109230864  0.079661777

VASP's OUTCAR for polymorph S7, relaxed in r2SCAN+rVV10
  FREE ENERGIE OF THE ION-ELECTRON SYSTEM (eV)
  ---------------------------------------------------
  free  energy   TOTEN  =      -995.26154357 eV
  energy  without entropy=     -995.26154357  energy(sigma->0) =     -995.26154357
  in kB      -6.84721    -6.63396    -6.77077     0.09322     0.04707    -0.06765
  external pressure =       -6.75 kB  Pullay stress =        0.00 kB
 VOLUME and BASIS-vectors are now :
 -----------------------------------------------------------------------------
  energy-cutoff  :      600.00
  volume of cell :      885.53
      direct lattice vectors                 reciprocal lattice vectors
     7.437738758 -0.031820853 -0.027625047     0.134703630  0.034028471  0.029234055
    -2.389933605  9.511173064 -0.058765113     0.000561113  0.105463331  0.029591912
    -1.838505901 -3.515337801 12.563258514     0.000298821  0.000568133  0.079799883
  length of vectors
     7.437858129  9.807020395 13.174717011     0.141977585  0.109537712  0.079802465

VASP's OUTCAR for polymorph S420, relaxed in r2SCAN+D3(BJ)
  FREE ENERGIE OF THE ION-ELECTRON SYSTEM (eV)
  ---------------------------------------------------
  free  energy   TOTEN  =     -1020.17698515 eV
  energy  without entropy=    -1020.17698515  energy(sigma->0) =    -1020.17698515
 Edisp (eV)   -5.54007
  in kB      -5.86121    -5.83337    -5.84514    -0.07760     0.07032     0.04681
  external pressure =       -5.85 kB  Pullay stress =        0.00 kB
 VOLUME and BASIS-vectors are now :
 -----------------------------------------------------------------------------
  energy-cutoff  :      600.00
  volume of cell :      925.20
      direct lattice vectors                 reciprocal lattice vectors
     8.847758892  0.004304385  0.000522657     0.113050537 -0.059391583  0.022479034
     4.410167478  8.393326914 -0.003506885    -0.000055239  0.119152002 -0.046170256
     0.058937889  4.828010884 12.459621207    -0.000004758  0.000036028  0.080245324
  length of vectors
     8.847759955  9.481430597 13.362459482     0.129665304  0.127784565  0.080245332

VASP's OUTCAR for polymorph S420, relaxed in r2SCAN+D4
  FREE ENERGIE OF THE ION-ELECTRON SYSTEM (eV)
  ---------------------------------------------------
  free  energy   TOTEN  =     -1019.28603778 eV
  energy  without entropy=    -1019.28603778  energy(sigma->0) =    -1019.28603778
  Edisp (eV):   -4.61619
  in kB      -5.55150    -5.48671    -5.52987    -0.12317     0.08819     0.05778
  external pressure =       -5.52 kB  Pullay stress =        0.00 kB
 VOLUME and BASIS-vectors are now :
 -----------------------------------------------------------------------------
  energy-cutoff  :      600.00
  volume of cell :      931.19
      direct lattice vectors                 reciprocal lattice vectors
     8.894348511  0.005565587 -0.000862461     0.112470278 -0.059373607  0.022491014
     4.434574459  8.399133413 -0.003155678    -0.000078992  0.119084266 -0.046157963
     0.057956459  4.832550110 12.467536933     0.000007760  0.000026034  0.080198177
  length of vectors
     8.894350295  9.497942024 13.371476235     0.129153530  0.127716977  0.080198182

VASP's OUTCAR for polymorph S420, relaxed in r2SCAN+rVV10
  FREE ENERGIE OF THE ION-ELECTRON SYSTEM (eV)
  ---------------------------------------------------
  free  energy   TOTEN  =      -996.47877145 eV
  energy  without entropy=     -996.47877145  energy(sigma->0) =     -996.47877145
  in kB      -6.59022    -6.20358    -6.17550    -0.01907    -0.06528     0.04618
  external pressure =       -6.32 kB  Pullay stress =        0.00 kB
 VOLUME and BASIS-vectors are now :
 -----------------------------------------------------------------------------
  energy-cutoff  :      600.00
  volume of cell :      916.45
      direct lattice vectors                 reciprocal lattice vectors
     8.766824379 -0.000875901 -0.004000278     0.114070593 -0.059490517  0.022239256
     4.366597685  8.382964755  0.027272646    -0.000008955  0.119443138 -0.045779057
     0.061487789  4.785570409 12.486124359     0.000036565 -0.000279951  0.080196020
  length of vectors
     8.766825335  9.452090628 13.371939515     0.130559589  0.127915540  0.080196517

VASP's OUTCAR for polymorph S374, relaxed in r2SCAN+D3(BJ)
  FREE ENERGIE OF THE ION-ELECTRON SYSTEM (eV)
  ---------------------------------------------------
  free  energy   TOTEN  =     -1019.78983628 eV
  energy  without entropy=    -1019.78983628  energy(sigma->0) =    -1019.78983628
 Edisp (eV)   -5.68660
  in kB      -6.47383    -6.71208    -6.78497    -0.20131    -0.05372    -0.00100
  external pressure =       -6.66 kB  Pullay stress =        0.00 kB
 VOLUME and BASIS-vectors are now :
 -----------------------------------------------------------------------------
  energy-cutoff  :      600.00
  volume of cell :      902.42
      direct lattice vectors                 reciprocal lattice vectors
     8.589812825  0.005519476 -0.017695415     0.116495310 -0.058539029  0.019768104
     4.244840778  8.445553647 -0.005541085    -0.000165721  0.118460256 -0.043495545
     0.184501487  4.569620940 12.444674347     0.000165574 -0.000030493  0.080364400
  length of vectors
     8.589832825  9.452305557 13.258408499     0.131866421  0.126193194  0.080364577

VASP's OUTCAR for polymorph S374, relaxed in r2SCAN+D4
  FREE ENERGIE OF THE ION-ELECTRON SYSTEM (eV)
  ---------------------------------------------------
  free  energy   TOTEN  =     -1018.85886397 eV
  energy  without entropy=    -1018.85886397  energy(sigma->0) =    -1018.85886397
  Edisp (eV):   -4.72150
  in kB      -6.13122    -6.56143    -6.22060    -0.02335    -0.00869    -0.09797
  external pressure =       -6.30 kB  Pullay stress =        0.00 kB
 VOLUME and BASIS-vectors are now :
 -----------------------------------------------------------------------------
  energy-cutoff  :      600.00
  volume of cell :      908.54
      direct lattice vectors                 reciprocal lattice vectors
     8.629862756  0.007355167 -0.025715847     0.115985799 -0.058523044  0.019874267
     4.266438693  8.453463614 -0.006233148    -0.000230475  0.118378963 -0.043485627
     0.174636846  4.578276574 12.462310289     0.000239220 -0.000061553  0.080261204
  length of vectors
     8.629904205  9.469085756 13.277812024     0.131425412  0.126113567  0.080261584

VASP's OUTCAR for polymorph S374, relaxed in r2SCAN+rVV10
  FREE ENERGIE OF THE ION-ELECTRON SYSTEM (eV)
  ---------------------------------------------------
  free  energy   TOTEN  =      -996.14434544 eV
  energy  without entropy=     -996.14434544  energy(sigma->0) =     -996.14434544
  in kB      -5.46660    -5.58639    -5.55646    -0.00918    -0.03005     0.02514
  external pressure =       -5.54 kB  Pullay stress =        0.00 kB
 VOLUME and BASIS-vectors are now :
 -----------------------------------------------------------------------------
  energy-cutoff  :      600.00
  volume of cell :      888.77
      direct lattice vectors                 reciprocal lattice vectors
     8.453491686 -0.010731862  0.016241209     0.118182230 -0.058695851  0.019554093
     4.182724261  8.431482708  0.029117525     0.000233397  0.118636126 -0.043090184
     0.186102051  4.530103366 12.473312830    -0.000154427 -0.000200516  0.080246292
  length of vectors
     8.453514100  9.412009920 13.271774690     0.133396420  0.126219447  0.080246691
